# The study of self-trapping for S70: DyZnBi2Cl11

Its other runs
| Program | Run | Functional | Cutoff or basis | Atoms | k-mesh | Energy (eV) | Levels round the gap (eV) |
| --- | --- | --- | --- | --- | --- | --- | --- |
| VASP | supercell | pbesol | 300 eV | 90 | one point | −343.08250 | 0.746 0.843 4.015 4.127 |
| VASP | supercell | r2scan+rvv10 | 330 eV | 90 | one point | −1465.78691 | 0.431 0.540 4.207 4.325 |
| VASP | supercell distorted for a carrier | pbesol | 300 eV | 90 | one point | −342.18540 | 0.827 0.847 2.747 3.930 |
| VASP | supercell distorted for a carrier | pbesol | 300 eV | 90 | one point | −342.19923 | 0.837 0.929 2.955 4.074 |
| VASP | supercell distorted for a carrier | pbesol | 300 eV | 90 | one point | −342.17590 | 0.810 0.908 2.972 4.053 |
| VASP | supercell distorted for a carrier | pbesol | 300 eV | 90 | one point | −341.93266 | 0.781 0.858 2.784 3.819 |
| VASP | supercell distorted for a carrier | pbesol | 300 eV | 90 | one point | −342.21373 | 0.846 0.941 2.973 4.083 |
| VASP | supercell distorted for a carrier | r2scan+rvv10 | 330 eV | 90 | one point | −1464.80986 | 0.508 0.550 2.731 4.079 |
| VASP | supercell distorted for a carrier | r2scan+rvv10 | 330 eV | 90 | one point | −1464.76462 | 0.567 0.669 2.861 4.218 |
| VASP | supercell | pbesol | 300 eV | 90 | one point | −343.08197 | 0.747 0.845 4.006 4.128 |
| VASP | supercell | pbesol | 300 eV | 90 | one point | −343.07939 | 0.753 0.852 4.009 4.123 |
| VASP | supercell distorted for a carrier | pbesol | 300 eV | 90 | one point | −342.51525 | 0.810 0.845 3.532 3.619 |
| VASP | supercell distorted for a carrier | pbesol | 300 eV | 90 | one point | −342.54974 | 0.824 0.851 3.553 3.638 |
| VASP | supercell distorted for a carrier | r2scan+rvv10 | 330 eV | 90 | one point | −1465.26010 | 0.512 0.545 3.672 3.750 |
